# A pull to the peak of the stress for S1: LuGa2W3

Its self-consistent runs, the preliminary ones and those for corrections included. Energies and band edges depend on the cutoff and k-points, and different programs and functionals share no zero
| Program | Functional | Cutoff (eV) | Cell | Å³/atom | k-points | Energy (eV) | Pressure (GPa) | Largest force (eV/Å) |
| --- | --- | --- | --- | --- | --- | --- | --- | --- |
| Our DFT code | r2scan+rvv10 | 500 | Lu4W12Ga8 | 17.083 | 33 | −214016.55146 | 0.005 | 0.0023 |
| Our DFT code | r2scan+rvv10 | 500 | Lu4W12Ga8 | 17.083 | 72 | −214016.53933 | −0.001 | 0.0530 |
| Our DFT code | r2scan+rvv10 | 500 | Lu4W12Ga8 | 17.157 | 91 | −214016.50011 | −0.775 | 0.0005 |
| Our DFT code | r2scan+rvv10 | 500 | Lu4W12Ga8 | 17.329 | 91 | −214016.46566 | −2.451 | 0.0005 |
| Our DFT code | r2scan+rvv10 | 500 | Lu4W12Ga8 | 17.329 | 91 | −214016.46627 | −2.332 | 0.0005 |
| Our DFT code | r2scan+rvv10 | 500 | Lu4W12Ga8 | 17.156 | 91 | −214016.47450 | −0.759 | 0.0006 |
| Our DFT code | r2scan+rvv10 | 500 | Lu4W12Ga8 | 17.156 | 91 | −214016.47520 | −0.741 | 0.0005 |
| Our DFT code | r2scan+rvv10 | 500 | Lu4W12Ga8 | 17.156 | 91 | −214016.47186 | −0.700 | 0.0010 |
| Our DFT code | r2scan+rvv10 | 500 | Lu4W12Ga8 | 17.174 | 91 | −214016.50066 | −0.943 | 0.0019 |
| Our DFT code | r2scan+rvv10 | 500 | Lu4W12Ga8 | 17.438 | 91 | −214016.00796 | −3.238 | 0.0013 |
| Our DFT code | r2scan+rvv10 | 500 | Lu4W12Ga8 | 17.446 | 91 | −214016.00804 | −3.303 | 0.0016 |
| Our DFT code | r2scan+rvv10 | 500 | Lu4W12Ga8 | 17.789 | 91 | −214014.66028 | −5.430 | 0.0102 |
| Our DFT code | r2scan+rvv10 | 500 | Lu4W12Ga8 | 17.803 | 91 | −214014.66096 | −5.527 | 0.0045 |
| Our DFT code | r2scan+rvv10 | 500 | Lu4W12Ga8 | 18.140 | 91 | −214012.83270 | −6.803 | 0.0068 |
| Our DFT code | r2scan+rvv10 | 500 | Lu4W12Ga8 | 18.145 | 91 | −214012.83421 | −6.816 | 0.0084 |
| Our DFT code | r2scan+rvv10 | 500 | Lu4W12Ga8 | 18.468 | 91 | −214010.73033 | −7.483 | 0.0089 |
| Our DFT code | r2scan+rvv10 | 500 | Lu4W12Ga8 | 18.495 | 91 | −214010.73295 | −7.654 | 0.0037 |
| Our DFT code | r2scan+rvv10 | 500 | Lu4W12Ga8 | 18.825 | 91 | −214008.49133 | −8.035 | 0.0107 |
| Our DFT code | r2scan+rvv10 | 500 | Lu4W12Ga8 | 18.830 | 91 | −214008.49872 | −7.994 | 0.0081 |
| Our DFT code | r2scan+rvv10 | 500 | Lu4W12Ga8 | 19.146 | 91 | −214006.24764 | −8.034 | 0.0079 |
| Our DFT code | r2scan+rvv10 | 500 | Lu4W12Ga8 | 19.160 | 91 | −214006.25209 | −8.060 | 0.0084 |
| Our DFT code | r2scan+rvv10 | 500 | Lu4W12Ga8 | 19.169 | 91 | −214006.25460 | −8.074 | 0.0045 |
| Our DFT code | r2scan+rvv10 | 500 | Lu4W12Ga8 | 19.485 | 91 | −214008.78111 | −7.905 | 0.0054 |
| Our DFT code | r2scan+rvv10 | 500 | Lu4W12Ga8 | 19.288 | 91 | −214009.42372 | −7.270 | 0.0042 |
| Our DFT code | r2scan+rvv10 | 500 | Lu4W12Ga8 | 18.689 | 91 | −214010.47757 | −4.728 | 0.0063 |
| Our DFT code | r2scan+rvv10 | 500 | Lu4W12Ga8 | 18.126 | 91 | −214011.10065 | −1.880 | 0.0058 |
| Our DFT code | r2scan+rvv10 | 500 | Lu4W12Ga8 | 17.811 | 91 | −214011.32755 | −0.095 | 0.0078 |
| Our DFT code | r2scan+rvv10 | 500 | Lu4W12Ga8 | 17.910 | 91 | −214011.45325 | −0.920 | 0.0030 |
| Our DFT code | r2scan+rvv10 | 500 | Lu4W12Ga8 | 18.065 | 91 | −214011.63661 | −1.900 | 0.0032 |
| Our DFT code | r2scan+rvv10 | 500 | Lu4W12Ga8 | 18.188 | 91 | −214011.64939 | −2.718 | 0.0041 |
| Our DFT code | r2scan+rvv10 | 500 | Lu4W12Ga8 | 18.171 | 91 | −214011.64984 | −2.609 | 0.0054 |
| Our DFT code | r2scan+rvv10 | 500 | Lu4W12Ga8 | 19.329 | 91 | −214005.15599 | −7.913 | 0.0106 |
| Our DFT code | r2scan+rvv10 | 500 | Lu4W12Ga8 | 19.323 | 91 | −214005.16799 | −7.705 | 0.0085 |
| Our DFT code | r2scan+rvv10 | 500 | Lu4W12Ga8 | 19.251 | 91 | −214006.48632 | −7.476 | 0.0111 |
| Our DFT code | r2scan+rvv10 | 500 | Lu4W12Ga8 | 18.846 | 91 | −214007.17141 | −5.070 | 0.0050 |
| Our DFT code | r2scan+rvv10 | 500 | Lu4W12Ga8 | 18.523 | 91 | −214007.38930 | −4.697 | 0.0083 |
| Our DFT code | r2scan+rvv10 | 500 | Lu4W12Ga8 | 18.391 | 91 | −214007.73304 | −4.844 | 0.0050 |
| Our DFT code | r2scan+rvv10 | 500 | Lu4W12Ga8 | 18.148 | 91 | −214008.21590 | −4.374 | 0.0035 |
| Our DFT code | r2scan+rvv10 | 500 | Lu4W12Ga8 | 17.889 | 91 | −214009.24913 | −3.464 | 0.0088 |
| Our DFT code | r2scan+rvv10 | 500 | Lu4W12Ga8 | 17.614 | 91 | −214009.72324 | −1.275 | 0.0059 |
| Our DFT code | r2scan+rvv10 | 500 | Lu4W12Ga8 | 17.359 | 91 | −214010.00118 | 1.107 | 0.0052 |
| Our DFT code | r2scan+rvv10 | 500 | Lu4W12Ga8 | 17.301 | 91 | −214010.08942 | 1.733 | 0.0052 |
| Our DFT code | r2scan+rvv10 | 500 | Lu4W12Ga8 | 17.415 | 91 | −214010.14523 | 0.690 | 0.0060 |
| Our DFT code | r2scan+rvv10 | 500 | Lu4W12Ga8 | 17.460 | 91 | −214010.16751 | 0.213 | 0.0047 |
| Our DFT code | r2scan+rvv10 | 500 | Lu4W12Ga8 | 19.002 | 91 | −214007.37660 | −8.098 | 0.0025 |
| Our DFT code | r2scan+rvv10 | 500 | Lu4W12Ga8 | 19.247 | 91 | −214005.70238 | −7.963 | 0.0092 |
